# Vibrations at the zone centre, in DFT: Na2Li2TiSiF12, polymorph F3

The nominal charges in Na2Li2TiSiF12 are Na +1, Li +1, Ti +4, Si +4 and F -1.

Settings, polymorph F3 of Na2Li2TiSiF12
Our DFT code, 500 eV, 0 K, no spin or spin–orbit coupling; structure and forces: r²SCAN+rVV10
share of the polymorph at 300 K that each stands for: ordering S20 (P2), 72%
error bars cover: k-mesh, cutoff, step and force noise; never the functional's error or temperature
not calculated: wave vectors other than Γ, anharmonicity

Optical modes at Γ, ordering S20 (P2): P2, 18 atoms, 11.41 Å³/atom
modes: 51; imaginary: 0; noise floor of the force constants, for the lowest mode: 9 cm⁻¹
total energy at rest: -903.8016 eV/atom, comparable only within one build of our DFT code
Raman active: 23A + 28B; infrared active: 23A + 28B; silent: none
mode  cm⁻¹         symmetry  kinetic energy; motion
1     61.2         B         F 77%
2     91.1         B         F 82%
4     124.7 ± 0.3  B         F 77%, Na 21%
50    737.3        B         Si 60%, F 36%; stretches Si–F
51    786.8 ± 1.3  A         Si 56%, F 36%; stretches Si–F

The learned potential's modes at Γ less DFT's, paired in order, ordering S20 (P2)
mean: +1.6 cm⁻¹; root mean square: 8.3; largest in size: 20.9
the potential's lowest: 64 cm⁻¹; its highest: 807

Wall time and hardware
Our DFT code, r²SCAN+rVV10, a relaxation of the cell and the atoms: 18 atoms (P2 at rest), 5×5×3 k-points, 500 eV, 65 s on 16 CPU threads (Intel(R) Xeon(R) Processor @ 2.30GHz)
Our DFT code, r²SCAN+rVV10, the forces and stress at rest: 18 atoms (P2 at rest), 5×5×3 k-points, 500 eV, 10 s on 16 CPU threads (Intel(R) Xeon(R) Processor)
Our DFT code, r²SCAN+rVV10, the forces of a displaced cell: 18 atoms (P2 at rest), 5×5×3 k-points, 500 eV, 17 s (median of 34 runs) on 16 CPU threads (Intel(R) Xeon(R) Processor @ 2.30GHz)
Our DFT code, r²SCAN+rVV10, the forces of a displaced cell: 18 atoms (P2 at rest), 5×5×3 k-points, 500 eV, 14 s (median of 20 runs) on 16 CPU threads (Intel(R) Xeon(R) Processor)
Our DFT code, r²SCAN+rVV10, the forces of a frozen mode: 18 atoms (P2 at rest), 5×5×3 k-points, 500 eV, 14 s on 16 CPU threads (Intel(R) Xeon(R) Processor)
Our DFT code, r²SCAN+rVV10, the forces of a frozen mode: 18 atoms (P2 at rest), 5×5×3 k-points, 500 eV, 13 s (median of 3 runs) on 16 CPU threads (Intel(R) Xeon(R) Processor @ 2.30GHz)
Our DFT code, r²SCAN+rVV10, the forces of a frozen mode: 18 atoms (P2 at rest), 7×7×4 k-points, 500 eV, 19 s (median of 4 runs) on 16 CPU threads (Intel(R) Xeon(R) Processor @ 2.30GHz)
Our DFT code, r²SCAN+rVV10, the forces of a frozen mode: 18 atoms (P2 at rest), 5×5×3 k-points, 650 eV, 20 s (median of 2 runs) on 16 CPU threads (Intel(R) Xeon(R) Processor @ 2.30GHz)
Our DFT code, r²SCAN+rVV10, the forces of a frozen mode: 18 atoms (P2 at rest), 5×5×3 k-points, 650 eV, 15 s (median of 2 runs) on 16 CPU threads (Intel(R) Xeon(R) Processor)
